# Inelastic neutron scattering: Zn3BP3O12, polymorph S13

The nominal charges in Zn3BP3O12 are Zn +2, B +3, P +5 and O -2.

Inelastic neutron scattering of polymorph S13: peaks of a powder's coherent one-phonon spectrum at 20 K, from the learned potential's phonons, averaged over Q from 2 to 10 1/Å
A peak is a bin, 1.31 meV wide, that stands over three combined standard errors above the dip between it and any higher one. The search starts after the first bin that lies wholly above 0.1 THz, and at most the ten highest are listed.
| Energy (meV) | THz | S (fm² per meV and atom) | Standard error of S over ten batches of directions |
| --- | --- | --- | --- |
| 8.5 | 2.06 | 0.0886 | ±0.0023 |
| 20.3 | 4.91 | 0.0638 | ±0.0015 |
| 28.2 | 6.81 | 0.0627 | ±0.0015 |
| 33.4 | 8.08 | 0.0538 | ±0.0010 |
| 46.5 | 11.25 | 0.0321 | ±0.0007 |
| 54.4 | 13.15 | 0.0310 | ±0.0012 |
| 61.0 | 14.74 | 0.0259 | ±0.0006 |
| 63.6 | 15.37 | 0.0280 | ±0.0006 |
| 67.5 | 16.32 | 0.0257 | ±0.0005 |
| 70.1 | 16.96 | 0.0254 | ±0.0008 |

Limits and warnings
The bars cover the sampling alone. Incoherent scattering, absorption, scattering by several phonons and the modes' widths are left out, as is which Q and E an instrument can reach.
For Zn in S13 47% of the rms force isn't harmonic at 600 K, so that element's motion is rough from there.
No separate long-range electric term is added to the phonons, so the splitting of longitudinal from transverse optical modes is missing at Γ and rough near it.
Neutrons are strongly absorbed by natural B, and that absorption is left out.

Wall time and hardware
The phonons, the pair distributions and the neutron spectra together, in the learned potential, for S13 (19 atoms in the cell): 39 s on one H100 and 20 CPU cores, both shared with up to five other calculations.
